# A search for the easiest hydrolysis for F1-1: Sc2SnI8

Its self-consistent runs, the preliminary ones and those for corrections included. Energies and band edges depend on the cutoff and k-points, and different programs and functionals share no zero
| Program | Functional | Cutoff (eV) | Cell | Å³/atom | k-points | Energy (eV) | Pressure (GPa) | Largest force (eV/Å) |
| --- | --- | --- | --- | --- | --- | --- | --- | --- |
| VASP | r2scan+rvv10 (spin) | 500 | Sc2I6 | 40.857 | 4 | −184.59865 |  | 0.0376 |
| VASP | r2scan+rvv10 | 600 | Sc2I6 | 38.146 | 4 | −184.68624 | −0.011 | 0.0019 |
| VASP | r2scan+rvv10 | 600 | Sc2I6 | 38.146 | 15 | −184.68634 | −0.013 | 0.0025 |
| VASP | r2scan+rvv10 (spin) | 500 | Sn3I6 | 40.501 | 7 | −223.63138 |  | 0.0540 |
| VASP | r2scan+rvv10 | 600 | Sn3I6 | 38.609 | 6 | −223.70670 | 0.012 | 0.0159 |
| VASP | r2scan+rvv10 | 600 | Sn3I6 | 38.609 | 20 | −223.69228 | 0.030 | 0.0312 |
| VASP | r2scan+rvv10 (spin) | 500 | Sn5I10 | 43.650 | 4 | −372.75196 |  | 0.0657 |
| VASP | r2scan+rvv10 | 600 | Sn5I10 | 40.909 | 4 | −372.88663 | −0.009 | 0.0076 |
| VASP | r2scan+rvv10 | 600 | Sn5I10 | 40.909 | 8 | −372.89986 | 0.002 | 0.0093 |
| VASP | r2scan+rvv10 | 600 | O1H2 | 650.000 | 1 | −15.06425 | −0.002 | 0.0013 |
| VASP | r2scan+rvv10 | 600 | O1H2 | 650.000 | 1 | −15.06427 | −0.002 | 0.0012 |
| VASP | r2scan+rvv10 | 600 | H1I1 | 975.000 | 1 | −27.42245 | 0.003 | 0.0047 |
| VASP | r2scan+rvv10 | 600 | H1I1 | 975.000 | 1 | −27.42405 | −0.000 | 0.0124 |
| VASP | r2scan+rvv10 (spin) | 500 | Sc4I4O4 | 23.241 | 9 | −208.73345 |  | 0.0702 |
| VASP | r2scan+rvv10 | 600 | Sc4I4O4 | 22.387 | 6 | −208.79877 | 0.017 | 0.0091 |
| VASP | r2scan+rvv10 | 600 | Sc4I4O4 | 22.387 | 30 | −208.80718 | −0.006 | 0.0109 |
